# Thermal conductivity of the lattice: KRbTa3AuO9, polymorph S91

The nominal charges in KRbTa3AuO9 are K +1, Rb +1, Ta +5, Au +1 and O -2.

Thermal conductivity of the lattice of polymorph S91, from three-phonon and isotope scattering in the learned potential (phono3py, relaxation times, with the terms between branches)
| T (K) | Mean over directions (W/(m K)) | Share from coherence between branches |
| --- | --- | --- |
| 100 | 2.22 | 8% |
| 200 | 1.32 | 28% |
| 300 | 1.14 | 44% |
| 600 | 0.992 | 67% |
| 900 | 0.946 | 76% |

At 300 K, in W/(m K)
| Mean | Error bar | Along a | Along b | Along c | Mean with 30 nm grains |
| --- | --- | --- | --- | --- | --- |
| 1.1 | ±0.5 | 1.25 | 0.977 | 1.02 | 0.895 |

Sources of the error bar of S91, added in quadrature
| Source | Arithmetic | Change (W/(m K)) |
| --- | --- | --- |
| Mesh, carried on to an endless one | (1.136 − 1.030)/(∛(48/27) − 1) | 0.501 |
| Range of the constants | 1.015 − 1.030 | −0.015 |

Diffusivity κ/C and effusivity √(κC) of S91, from the mean conductivity and the harmonic heat capacity
| T (K) | κ (W/(m K)) | C (MJ/(m³ K)) | Diffusivity (mm²/s) | Effusivity (W √s/(m² K)) |
| --- | --- | --- | --- | --- |
| 100 | 2.22 | 1.08 | 2.06 | 1540 |
| 300 | 1.14 | 2.08 | 0.546 | 1540 |
| 600 | 0.992 | 2.46 | 0.403 | 1560 |

The modes of S91 at 300 K, with medians weighted by the heat carried as particles
| Median frequency (THz) | Speed (km/s) | Lifetime (ps) | Mean free path (nm) |
| --- | --- | --- | --- |
| 0.9 | 2.04 | 9.0 | 18 |

Anharmonicity of S91
| T (K) | Width ÷ frequency, capped at 100%, mean by heat capacity | Heat capacity in overdamped modes | Anharmonic share of the rms force |
| --- | --- | --- | --- |
| 100 | 0.8% | 0.0% | 17% |
| 300 | 2.6% | 0.0% | 22% |
| 600 | 5.2% | 0.0% | 30% |

Limits and warnings
The bar is the mean's alone, and covers the mesh and the range of the third-order constants, but those constants weren't tested against DFT for S91. It doesn't cover the harmonic supercell's size, four-phonon scattering, the shift of frequencies with temperature or defects, which may matter more.
No separate long-range electric term is added to the phonons, so the splitting of longitudinal from transverse optical modes is missing at Γ and rough near it.
The values are for a perfect crystal, and assume that the phase survives at each temperature.

Wall time and hardware
The test of anharmonicity, the third-order constants and phono3py's three runs, in the learned potential, for S91 (60 atoms in the cell): 1,236 s on one H100 and 20 CPU cores, both shared with up to five other calculations.


The mesh misses the longest sound waves, which its part of the bar doesn't cover. In other structures that left the conductivity
  too low as a rule, most of all when cold. The Lorentzian lines also overstate the terms between branches, by up to 1% of the
  mean at 300 K in a rough test with damped oscillators, and by more when hot.